# Local structure and the atoms' vibrations: Hg3Bi5Cl28, polymorph S81

The nominal charges in Hg3Bi5Cl28 are Hg +1, Bi +5 and Cl -1.

Local structure and the atoms' vibrations of polymorph S81: near contacts, from the learned potential's harmonic phonons
| Pair | Contacts in the primitive cell | Mean length (Å) | Static variance (Å²) | Thermal σ² at 20 K (Å²) | At 300 K | Range of lengths (Å) | Range of σ² at 300 K |
| --- | --- | --- | --- | --- | --- | --- | --- |
| Cl–Cl | 3 | 1.992 | 0.0000 | 0.0017 | 0.0020 | 1.992 to 1.993 | 0.0020 to 0.0020 |
| Hg–Cl | 6 | 2.298 | 0.0003 | 0.0017 | 0.0027 | 2.273 to 2.324 | 0.0023 to 0.0032 |
| Bi–Cl | 15 | 2.543 | 0.0013 | 0.0023 | 0.0054 | 2.482 to 2.595 | 0.0034 to 0.0078 |

The atoms' vibrations in S81, where β is the reduced partition function ratio for a nominal isotope one unit heavier than the element's mean mass
| Element | Kinetic energy at 300 K (meV) | Mean force constant (N/m) | 1000 ln β per mass unit at 300 K | At 600 K |
| --- | --- | --- | --- | --- |
| Cl | 41.55 | 82 | 2.95 | 0.76 |
| Hg | 39.73 | 159 | 0.18 | 0.05 |
| Bi | 39.65 | 147 | 0.16 | 0.04 |

Limits and warnings
The motion is harmonic, so the peaks are symmetric. These values have no error bar of their own.
For these phonons DFT's structure of S81 was relaxed afresh in the learned potential, which changed it by 2.3% in volume and up to 0.39 Å in an atom's place. The phonons are those of the result, which can differ from the search's structure too.
With the force constants interpolated between the supercell's own wave vectors, S81 has imaginary modes down to 0.11i THz, which are left out of any sum that meets them. At q = (1/8, 0, −1/8) in the conventional cell's reciprocal axes, interpolation gives 0.11i THz, and a supercell that holds that wave vector gives 0.08 THz. So that mode is an artefact of the interpolation.
The potential has no spins, so magnetic order, its heat capacity and its coupling to the lattice are left out.
In S81 55% of the rms force at 300 K isn't harmonic, so its values at that temperature and above are rough.
No separate long-range electric term is added to the phonons, so the splitting of longitudinal from transverse optical modes is missing at Γ and rough near it.
Neutrons are strongly absorbed by natural Hg, and that absorption is left out.

Wall time and hardware
The phonons, the pair distributions and the neutron spectra together, in the learned potential, for S81 (36 atoms in the cell): 31 s on one H100 and 20 CPU cores, both shared with up to five other calculations.
